# A search for the first reaction for S1: Mg3TeI10

Its self-consistent runs, the preliminary ones and those for corrections included. Energies and band edges depend on the cutoff and k-points, and different programs and functionals share no zero
| Program | Functional | Cutoff (eV) | Cell | Å³/atom | k-points | Energy (eV) | Pressure (GPa) | Largest force (eV/Å) |
| --- | --- | --- | --- | --- | --- | --- | --- | --- |
| VASP | r2scan+rvv10 (spin) | 500 | Mg1I2 | 36.276 | 12 | −56.35275 |  | 0.0445 |
| VASP | r2scan+rvv10 | 600 | Mg1I2 | 34.425 | 7 | −56.37013 | −0.008 | 0.0004 |
| VASP | r2scan+rvv10 | 600 | Mg1I2 | 34.425 | 31 | −56.37313 | −0.014 | 0.0041 |
| VASP | r2scan+rvv10 (spin) | 500 | Mg2Te2I12 | 41.966 | 4 | −359.17199 |  | 0.0380 |
| VASP | r2scan+rvv10 | 600 | Mg2Te2I12 | 39.559 | 4 | −359.27643 | −0.004 | 0.0014 |
| VASP | r2scan+rvv10 | 600 | Mg2Te2I12 | 39.559 | 13 | −359.29646 | −0.024 | 0.0198 |
| VASP | r2scan+rvv10 (spin) | 500 | Si10O16 | 19.037 | 7 | −242.55733 |  | 0.3786 |
| VASP | r2scan+rvv10 | 600 | Si10O16 | 17.504 | 6 | −242.94727 | 0.052 | 0.3347 |
| VASP | r2scan+rvv10 | 600 | Si10O16 | 17.295 | 7 | −242.96423 | −0.008 | 0.0281 |
| VASP | r2scan+rvv10 | 600 | Si10O16 | 17.295 | 26 | −242.96185 | −0.017 | 0.0285 |
| VASP | r2scan+rvv10 (spin) | 500 | Si12O26 | 24.976 | 4 | −353.94019 |  | 2.5350 |
| VASP | r2scan+rvv10 (spin) | 600 | Si12O26 | 21.081 | 4 | −354.52079 | 0.018 | 0.0257 |
| VASP | r2scan+rvv10 (spin) | 600 | Si12O26 | 21.023 | 4 | −354.51929 | 0.018 | 0.0134 |
| VASP | r2scan+rvv10 | 500 | Si12O26 | 21.023 | 4 | −350.92804 |  | 1.7805 |
| VASP | r2scan+rvv10 (spin) | 500 | Si12O26 | 21.023 | 4 | −354.54618 |  | 0.0133 |
| VASP | r2scan+rvv10 (spin) | 500 | Si12O26 | 21.023 | 4 | −354.54148 |  | 0.0268 |
| VASP | r2scan+rvv10 (spin) | 500 | Si12O26 | 21.023 | 4 | −354.54244 |  | 0.0181 |
| VASP | r2scan+rvv10 (spin) | 500 | Si12O26 | 21.023 | 4 | −354.54342 |  | 0.0197 |
| VASP | r2scan+rvv10 (spin) | 600 | Si12O26 | 21.023 | 13 | −354.52006 | 0.009 | 0.0129 |
| VASP | r2scan+rvv10 (spin) | 500 | Si12O26 | 24.976 | 7 | −353.94163 |  | 2.5230 |
| VASP | r2scan+rvv10 (spin) | 500 | Si12O26 | 24.976 | 7 | −353.94149 |  | 2.5224 |
| VASP | r2scan+rvv10 (spin) | 500 | Si12O26 | 24.976 | 7 | −353.94225 |  | 2.5099 |
| VASP | r2scan+rvv10 (spin) | 500 | Si12O26 | 24.976 | 7 | −353.94170 |  | 2.5090 |
| VASP | r2scan+rvv10 (spin) | 600 | Si12O26 | 21.160 | 4 | −354.51496 | 0.047 | 0.0400 |
| VASP | r2scan+rvv10 (spin) | 600 | Si12O26 | 20.928 | 4 | −354.51550 | −0.007 | 0.0115 |
| VASP | r2scan+rvv10 (spin) | 500 | Si3O6 | 12.652 | 13 | −88.07432 |  | 0.0494 |
| VASP | r2scan+rvv10 | 600 | Si3O6 | 12.206 | 7 | −88.09408 | −0.076 | 0.0245 |
| VASP | r2scan+rvv10 | 600 | Si3O6 | 12.206 | 27 | −88.09413 | −0.070 | 0.0245 |
| VASP | r2scan+rvv10 (spin) | 500 | Si3O6 | 12.651 | 13 | −88.07486 |  | 0.0478 |
| VASP | r2scan+rvv10 | 600 | Si3O6 | 12.202 | 7 | −88.09402 | −0.085 | 0.0252 |
| VASP | r2scan+rvv10 | 600 | Si3O6 | 12.202 | 27 | −88.09409 | −0.089 | 0.0248 |
| VASP | r2scan+rvv10 (spin) | 500 | Si6O12 | 12.727 | 9 | −176.09849 |  | 0.1143 |
| VASP | r2scan+rvv10 | 600 | Si6O12 | 12.127 | 9 | −176.16786 | 0.059 | 0.0090 |
| VASP | r2scan+rvv10 | 600 | Si6O12 | 12.127 | 35 | −176.16779 | 0.036 | 0.0101 |
| VASP | r2scan+rvv10 (spin) | 500 | Mg1Si16O32 | 16.855 | 5 | −470.20227 |  | 0.4903 |
| VASP | r2scan+rvv10 | 600 | Mg1Si16O32 | 16.264 | 4 | −470.43615 | −0.008 | 0.0243 |
| VASP | r2scan+rvv10 | 600 | Mg1Si16O32 | 16.264 | 14 | −470.43565 | −0.000 | 0.0250 |
| VASP | r2scan+rvv10 (spin) | 500 | Te2I8 | 44.418 | 8 | −246.48258 |  | 0.0320 |
| VASP | r2scan+rvv10 | 600 | Te2I8 | 41.603 | 4 | −246.54719 | −0.004 | 0.0056 |
| VASP | r2scan+rvv10 | 600 | Te2I8 | 41.603 | 18 | −246.54152 | −0.005 | 0.0136 |
